# Phonons of Cr2O3 in DFT: CeCr2AgO8

Calculated with VASP (r²SCAN+rVV10) and phonopy.

## The displacements

| Run | Atom | Displacement (Å) | Energy above the undisplaced cell (meV) | Restoring force over displacement (eV/Å²) | Electronic steps |
| --- | --- | --- | --- | --- | --- |
| 1 | O 1 | −0.0100 0.0173 0.0000 | 3.70 | 16.145 | 22 |
| 2 | O 1 | 0.0000 0.0108 −0.0168 | 3.04 | 12.635 | 22 |
| 3 | Cr 49 | 0.0000 0.0108 −0.0168 | 5.12 | 23.254 | 22 |
| 4 | O 1 | 0.0100 −0.0173 0.0000 | 3.64 | 15.642 | 22 |
| 5 | O 1 | 0.0000 −0.0108 0.0168 | 3.12 | 13.260 | 22 |
| 6 | Cr 49 | 0.0000 −0.0108 0.0168 | 5.10 | 22.896 | 22 |

## The run that the report quotes

```
DAV:  16    -0.100166454277E+04   -0.41087E-03   -0.24809E-03 30152   0.239E-01    0.104E-01
DAV:  17    -0.100166462127E+04   -0.78496E-04   -0.46608E-04 27568   0.110E-01    0.647E-02
DAV:  18    -0.100166467552E+04   -0.54250E-04   -0.14119E-04 26048   0.467E-02    0.308E-02
DAV:  19    -0.100166471327E+04   -0.37751E-04   -0.39717E-05 20336   0.269E-02    0.187E-02
DAV:  20    -0.100166470637E+04    0.69024E-05   -0.78999E-06 14656   0.268E-02    0.751E-03
DAV:  21    -0.100166470371E+04    0.26618E-05   -0.29613E-06 13840   0.130E-02    0.262E-03
DAV:  22    -0.100166470218E+04    0.15272E-05   -0.19334E-06 13336   0.130E-02
   1 F= -.10016647E+04 E0= -.10016647E+04  d E =-.232149E-78  mag=    96.0000
```

```
  FREE ENERGIE OF THE ION-ELECTRON SYSTEM (eV)
  ---------------------------------------------------
  free  energy   TOTEN  =     -1001.66470218 eV

  energy  without entropy=    -1001.66470218  energy(sigma->0) =    -1001.66470218
 POSITION                                       TOTAL-FORCE (eV/Angst)
 -----------------------------------------------------------------------------------
     -1.74169      5.62401     -3.37023         0.004743      0.051289     -0.055559
     -4.23605      9.94437     -3.37023         0.001060     -0.002726     -0.003106
      0.75267      9.94437     -3.37023         0.000040     -0.001280     -0.005541
     -1.74169     14.26472     -3.37023         0.003535      0.000751     -0.002265
      0.75267     12.82460     -7.86386         0.000425      0.004337      0.003729
     -1.74169     17.14496     -7.86386        -0.006405      0.000207      0.004453
     -1.74169      8.50425     -7.86386         0.001487     -0.002914      0.008613
     -4.23605     12.82460     -7.86386         0.000560      0.002259      0.000274
      3.24702     11.65741     -3.37023         0.004966      0.019393     -0.038436
      0.75267     15.97777     -3.37023         0.004061     -0.006988     -0.000721
      0.75267      7.33706     -3.37023        -0.002904     -0.005195     -0.001835
     -1.74169     11.65741     -3.37023        -0.003267      0.000762     -0.003255
      0.75267     10.21729     -7.86386         0.002565      0.000913      0.004163
     -1.74169     14.53765     -7.86386        -0.000057     -0.002550      0.001340
      3.24702     14.53765     -7.86386         0.003091     -0.004463      0.005884
      0.75267     18.85801     -7.86386        -0.002889      0.004800      0.006451
      3.48339      8.64071     -3.37023         0.000901      0.000862     -0.001375
      0.98903     12.96107     -3.37023        -0.014025      0.021929     -0.048152
      0.98903      4.32036     -3.37023        -0.001627      0.004830     -0.005353
     -1.50533      8.64071     -3.37023         0.000082     -0.004681     -0.000441
      0.98903      7.20059     -7.86386         0.001651     -0.002231      0.002649
     -1.50533     11.52095     -7.86386         0.001582      0.003174      0.003982
      3.48339     11.52095     -7.86386         0.001514      0.000249      0.001237
      0.98903     15.84130     -7.86386        -0.000655     -0.004439      0.006828
      4.23605     10.21729     -1.12341         0.005893     -0.006287     -0.002243
      1.74169     14.53765     -1.12341        -0.000537      0.024084     -0.032682
      1.74169      5.89694     -1.12341         0.001909      0.000406     -0.000895
     -0.75267     10.21729     -1.12341        -0.006135     -0.003840     -0.002739
      1.74169      8.77718     -5.61704         0.000539      0.000400      0.002711
     -0.75267     13.09753     -5.61704         0.001240     -0.000208      0.004365
      4.23605     13.09753     -5.61704        -0.006923      0.001928      0.009579
      1.74169     17.41789     -5.61704        -0.001081     -0.001949      0.002709
     -0.98903      7.20059     -1.12341        -0.004253      0.000095     -0.005282
     -3.48339     11.52095     -1.12341         0.002916     -0.002198     -0.001293
      1.50533     11.52095     -1.12341         0.022913      0.068696     -0.055154
     -0.98903     15.84131     -1.12341        -0.000818      0.000233     -0.001255
      1.50533     14.40119     -5.61704         0.002072     -0.004614      0.009562
     -0.98903     18.72154     -5.61704        -0.000935      0.000049      0.001475
     -0.98903     10.08083     -5.61704         0.000748     -0.000361      0.001967
     -3.48339     14.40119     -5.61704        -0.006919     -0.000061      0.005575
     -0.75267      4.18389     -1.12341        -0.031120      0.028164     -0.048190
     -3.24702      8.50425     -1.12341         0.001777     -0.003104     -0.005126
      1.74169      8.50425     -1.12341        -0.001264     -0.004280     -0.002455
     -0.75267     12.82460     -1.12341        -0.005289      0.004551     -0.003578
      1.74169     11.38448     -5.61704         0.002238      0.009234      0.008013
     -0.75267     15.70484     -5.61704         0.000709     -0.001078      0.002677
     -0.75267      7.06413     -5.61704        -0.000502     -0.002305      0.004956
     -3.24702     11.38448     -5.61704        -0.000850      0.002588      0.001359
      2.49436     12.97186     -2.04100         0.001162     -0.263417      0.380480
     -0.00000     17.28142     -2.02417        -0.003901      0.003534      0.001335
      0.00000      8.64071     -2.02417         0.003204      0.003396      0.001493
     -2.49436     12.96106     -2.02417        -0.000305     -0.004046      0.001851
      0.00000     11.52095     -6.51780        -0.003973     -0.003783     -0.009821
     -2.49436     15.84130     -6.51780        -0.000272      0.000414     -0.006685
      2.49436     15.84130     -6.51780        -0.000056      0.003622     -0.014086
     -0.00000     20.16166     -6.51780         0.003076     -0.009167     -0.008006
      0.00000      5.76048     -0.22265        -0.003992     -0.017237     -0.004147
     -2.49436     10.08083     -0.22265         0.001636      0.006721      0.001334
      2.49436     10.08083     -0.22265        -0.009359      0.036576     -0.018516
     -0.00000     14.40119     -0.22265         0.002295     -0.007477      0.001956
      2.49436     12.96107     -4.71629         0.000608     -0.021470     -0.113201
     -0.00000     17.28143     -4.71629         0.000407      0.005766      0.002205
      0.00000      8.64071     -4.71629         0.000437      0.006954      0.002829
     -2.49436     12.96107     -4.71629        -0.000551     -0.000750      0.004799
     -0.00000      2.88024     -2.46947        -0.009789      0.008818      0.029498
     -2.49436      7.20060     -2.46947        -0.010430      0.063683      0.023632
      2.49436      7.20060     -2.46947         0.000354      0.003755      0.008675
     -0.00000     11.52095     -2.46947         0.021292     -0.009193      0.041402
      2.49436     10.08083     -6.96310         0.001224     -0.000226     -0.001959
     -0.00000     14.40119     -6.96310         0.000910      0.003971     -0.002396
     -0.00000      5.76048     -6.96310        -0.001169      0.005132     -0.003324
     -2.49436     10.08083     -6.96310         0.000246      0.000204     -0.008424
      2.49436     10.08083     -4.27098        -0.004912     -0.009246     -0.003368
      0.00000     14.40118     -4.27098        -0.014741      0.010658     -0.017215
      0.00000      5.76047     -4.27098         0.036093     -0.002519     -0.019240
     -2.49436     10.08083     -4.27098        -0.001332     -0.000937     -0.004530
      0.00000      8.64071     -8.76462        -0.016187      0.005102     -0.014312
     -2.49436     12.96106     -8.76462         0.004888     -0.005759     -0.001084
      2.49436     12.96106     -8.76462        -0.001263     -0.000904     -0.004513
      0.00000     17.28142     -8.76462         0.027637     -0.000608     -0.024276
 -----------------------------------------------------------------------------------
    total drift:                                0.000245     -0.003642     -0.003672
```

## Frequencies at the wave vectors that the supercell holds, in THz

(0.500, 0.500, 0.500): 4.99 5.44 6.64 7.10 7.32 8.08 8.26 8.57 8.73 10.58 11.88 11.95 11.99 12.15 13.53 13.56 13.56 13.73 15.64 15.69 15.98 16.33 17.09 17.12 17.15 17.46 18.98 19.17 19.59 20.29

(0.000, 0.500, 0.500): 5.24 5.24 5.81 5.81 7.73 7.73 9.59 9.59 10.83 10.83 11.25 11.25 12.04 12.04 12.81 12.81 14.18 14.18 15.14 15.14 16.39 16.39 16.83 16.83 17.70 17.70 19.16 19.16 20.38 20.38

(0.000, 0.000, 0.500): 5.65 5.65 5.65 5.65 7.20 7.20 9.86 9.86 11.22 11.22 11.22 11.22 12.86 12.86 12.86 12.86 12.88 12.88 15.89 15.89 15.89 15.89 17.95 17.95 17.95 17.95 18.14 18.14 20.39 20.39
